# More states and competing phases in DFT: KRb4Mg9Au4H27

DFT here is VASP in r²SCAN+rVV10.

K3Mg2H7, as DFT relaxed it:
I4/mmm; a 3.981, b 3.981, c 21.352, α 90.0, β 90.0, γ 90.0
K 4e 0.500 0.500 0.816
K 2b 0.500 0.500 0.000
Mg 4e 0.500 0.500 0.593
H 2a 0.000 0.000 0.000
H 8g 0.000 0.500 0.907
H 4e 0.500 0.500 0.687
K has 9 or 12 H at 2.77–2.82 Å; Mg has 6 H at 1.99–2.00 Å.

The relaxation of K3Mg2H7 on the coarser k-mesh, printed by the script:
step  energy/eV  volume/Å³  force/(eV/Å)  pressure/GPa  cycles
   1  -60.90864    174.649        0.0447        -0.853       7
   2   -60.9217    171.179        0.0397        -0.329      12
   3  -60.92491     169.18        0.0101        -0.061      10

VASP's OSZICAR for K3Mg2H7, on the final 6×6×2 k-mesh:
       N       E                     dE             d eps       ncg     rms          rms(c)
DAV:   1    -0.609325370286E+02   -0.60933E+02   -0.13458E+00  1704   0.750E+00    0.193E+00
DAV:   2    -0.609293615522E+02    0.31755E-02   -0.79919E-02  2688   0.226E+00    0.731E-01
DAV:   3    -0.609254790855E+02    0.38825E-02   -0.79580E-03  2328   0.515E-01    0.396E-01
DAV:   4    -0.609249554776E+02    0.52361E-03   -0.39210E-03  2592   0.331E-01    0.197E-01
DAV:   5    -0.609249823127E+02   -0.26835E-04   -0.38640E-04  2472   0.153E-01    0.651E-02
DAV:   6    -0.609249809461E+02    0.13665E-05   -0.79536E-05  2384   0.440E-02    0.294E-02
DAV:   7    -0.609249776264E+02    0.33197E-05   -0.48183E-06  1952   0.185E-02
   1 F= -.60924978E+02 E0= -.60924978E+02  d E =-.872338E-23

K2Mg3H8, as DFT relaxed it:
C2/m; a 12.275, b 6.198, c 5.181, α 90.0, β 110.1, γ 90.0
K 4i 0.780 0.500 0.336
Mg 2c 0.000 0.000 0.500
Mg 4g 0.000 0.741 0.000
H 4i 0.602 0.000 0.987
H 4i 0.588 0.500 0.907
H 8j 0.912 0.212 0.619
K has 6 H at 2.52–2.79 Å; Mg has 6 H at 1.92–2.08 Å.

The relaxation of K2Mg3H8 on the coarser k-mesh, printed by the script:
step  energy/eV  volume/Å³  force/(eV/Å)  pressure/GPa  cycles
   1  -59.77488    186.657        0.0903        -0.374       7
   2  -59.77382    182.948        0.0921         0.211      13
   3  -59.78005    185.084         0.006        -0.068       9

VASP's OSZICAR for K2Mg3H8, on the final 5×4×4 k-mesh:
       N       E                     dE             d eps       ncg     rms          rms(c)
DAV:   1    -0.597796108120E+02   -0.59780E+02   -0.10941E+00  2080   0.592E+00    0.124E+00
DAV:   2    -0.597817169685E+02   -0.21062E-02   -0.63608E-02  3392   0.179E+00    0.569E-01
DAV:   3    -0.597801394427E+02    0.15775E-02   -0.49628E-03  2832   0.334E-01    0.305E-01
DAV:   4    -0.597801672885E+02   -0.27846E-04   -0.23389E-03  2952   0.236E-01    0.201E-01
DAV:   5    -0.597801909910E+02   -0.23702E-04   -0.16080E-04  3016   0.901E-02    0.430E-02
DAV:   6    -0.597801963789E+02   -0.53879E-05   -0.23769E-05  2184   0.243E-02    0.579E-03
DAV:   7    -0.597801965587E+02   -0.17977E-06   -0.18537E-06  1552   0.118E-02
   1 F= -.59780197E+02 E0= -.59780197E+02  d E =-.230929E-24

Mg3Au7, as DFT relaxed it:
C2/m; a 14.702, b 4.179, c 5.718, α 90.0, β 103.6, γ 90.0
Mg 2a 0.000 0.000 0.000
Mg 4i 0.196 0.000 0.623
Au 2c 0.000 0.000 0.500
Au 4i 0.201 0.000 0.127
Au 4i 0.396 0.000 0.685
Au 4i 0.400 0.000 0.189
Mg has 12 neighbours at 2.77–3.15 Å; Au has 12 neighbours at 2.77–3.09 Å.

The relaxation of Mg3Au7 on the coarser k-mesh, printed by the script:
step   energy/eV  volume/Å³  force/(eV/Å)  pressure/GPa  cycles
   1  -362.31545    175.887        0.1039        -3.375       8
   2  -362.38453     170.48        0.0363         0.267      13
   3  -362.38524    170.851        0.0116         0.135      10
   4  -362.38585     171.22        0.0102        -0.242      10
   5  -362.38584    171.071         0.012        -0.217      10
   6  -362.38645    170.713         0.008         0.023      11

VASP's OSZICAR for Mg3Au7, on the final 8×6×5 k-mesh:
       N       E                     dE             d eps       ncg     rms          rms(c)
DAV:   1    -0.362404313889E+03   -0.36240E+03   -0.35560E+00 29328   0.197E+01    0.980E+00
DAV:   2    -0.362353079484E+03    0.51234E-01   -0.25892E-01 39136   0.699E+00    0.689E+00
DAV:   3    -0.362353211851E+03   -0.13237E-03   -0.63112E-02 34088   0.200E+00    0.331E-01
DAV:   4    -0.362350201207E+03    0.30106E-02   -0.11989E-02 36384   0.144E+00    0.156E-01
DAV:   5    -0.362350353467E+03   -0.15226E-03   -0.76516E-04 36672   0.304E-01    0.624E-02
DAV:   6    -0.362350387577E+03   -0.34110E-04   -0.44423E-05 31632   0.884E-02    0.162E-02
DAV:   7    -0.362350395418E+03   -0.78415E-05   -0.35582E-06 14992   0.355E-02    0.487E-03
DAV:   8    -0.362350396017E+03   -0.59876E-06   -0.18690E-06 13504   0.215E-02
   1 F= -.36235040E+03 E0= -.36234409E+03  d E =-.126193E-01

Mg2Au5, as DFT relaxed it:
C2/c; a 13.101, b 4.899, c 7.503, α 90.0, β 93.7, γ 90.0
Mg 8f 0.580 0.809 0.103
Au 8f 0.867 0.192 0.041
Au 8f 0.714 0.817 0.819
Au 4e 0.000 0.811 0.250
Mg has 12 neighbours at 2.78–3.14 Å; Au has 12 neighbours at 2.78–3.15 Å.

The relaxation of Mg2Au5 on the coarser k-mesh, printed by the script:
step   energy/eV  volume/Å³  force/(eV/Å)  pressure/GPa  cycles
   1  -515.84703     246.68        0.0805        -2.939       9
   2  -515.91672    239.391        0.0412         0.295      13
   3  -515.92134    239.831         0.026         0.206      12
   4  -515.92366    240.255        0.0088        -0.038      12

VASP's OSZICAR for Mg2Au5, on the final 7×5×5 k-mesh:
       N       E                     dE             d eps       ncg     rms          rms(c)
DAV:   1    -0.515982300999E+03   -0.51598E+03   -0.45990E+00 28542   0.198E+01    0.118E+01
DAV:   2    -0.515927721923E+03    0.54579E-01   -0.29402E-01 37456   0.606E+00    0.810E+00
DAV:   3    -0.515929275097E+03   -0.15532E-02   -0.10039E-01 34970   0.212E+00    0.531E-01
DAV:   4    -0.515924246208E+03    0.50289E-02   -0.19483E-02 38528   0.162E+00    0.260E-01
DAV:   5    -0.515924477012E+03   -0.23080E-03   -0.13136E-03 37856   0.307E-01    0.100E-01
DAV:   6    -0.515924526810E+03   -0.49798E-04   -0.10514E-04 31032   0.145E-01    0.192E-02
DAV:   7    -0.515924530332E+03   -0.35220E-05   -0.79771E-06 14168   0.472E-02
   1 F= -.51592453E+03 E0= -.51591892E+03  d E =-.112113E-01

RbAu, as DFT relaxed it:
P63/mmc; a 5.558, b 5.558, c 5.364, α 90.0, β 90.0, γ 120.0
Rb 2c 0.333 0.667 0.250
Au 2a 0.000 0.000 0.000
Rb has 12 neighbours at 3.48–4.18 Å; Au has 8 neighbours at 2.68–3.48 Å.

The relaxation of RbAu on the coarser k-mesh, printed by the script:
step   energy/eV  volume/Å³  force/(eV/Å)  pressure/GPa  cycles
   1  -131.74533    148.808             0        -0.572      13
   2  -131.75588    145.849             0        -0.195      15
   3  -131.76085    143.231             0         0.004      17
   4  -131.76102    143.523             0         0.001      15

VASP's OSZICAR for RbAu, on the final 6×7×7 k-mesh:
       N       E                     dE             d eps       ncg     rms          rms(c)
DAV:   1    -0.131630999929E+03   -0.13163E+03   -0.16824E+00  4924   0.167E+01    0.361E+01
DAV:   2    -0.131627741347E+03    0.32586E-02   -0.17355E-01  4904   0.332E+00    0.248E+01
DAV:   3    -0.131634138782E+03   -0.63974E-02   -0.19242E-01  5020   0.173E+00    0.333E+01
DAV:   4    -0.131618208298E+03    0.15930E-01   -0.86476E-02  4928   0.132E+00    0.778E+00
DAV:   5    -0.131620264584E+03   -0.20563E-02   -0.28807E-02  5336   0.474E-01    0.835E-01
DAV:   6    -0.131620678949E+03   -0.41436E-03   -0.39430E-03  5272   0.251E-01    0.348E-01
DAV:   7    -0.131620785326E+03   -0.10638E-03   -0.10405E-03  5136   0.868E-02    0.114E+00
DAV:   8    -0.131620773598E+03    0.11727E-04   -0.10604E-04  4272   0.411E-02    0.675E-01
DAV:   9    -0.131620773955E+03   -0.35705E-06   -0.50174E-05  4376   0.241E-02    0.432E-02
DAV:  10    -0.131620773064E+03    0.89162E-06   -0.62212E-06  3532   0.149E-02
   1 F= -.13162077E+03 E0= -.13161471E+03  d E =-.121207E-01

KAu, as DFT relaxed it:
P63/mmc; a 5.291, b 5.291, c 5.358, α 90.0, β 90.0, γ 120.0
K 2d 0.667 0.333 0.250
Au 2a 0.000 0.000 0.500
K has 12 neighbours at 3.34–4.06 Å; Au has 8 neighbours at 2.68–3.34 Å.

The relaxation of KAu on the coarser k-mesh, printed by the script:
step   energy/eV  volume/Å³  force/(eV/Å)  pressure/GPa  cycles
   1  -116.34743    135.507             0        -0.624       9
   2   -116.3601    132.813             0        -0.216      12
   3  -116.37132    129.399             0         0.071      11
   4  -116.37143    129.896             0        -0.015      10

VASP's OSZICAR for KAu, on the final 6×7×7 k-mesh:
       N       E                     dE             d eps       ncg     rms          rms(c)
DAV:   1    -0.116288110110E+03   -0.11629E+03   -0.15074E+00  4624   0.904E+00    0.438E+00
DAV:   2    -0.116219264091E+03    0.68846E-01   -0.26601E-01  5296   0.445E+00    0.334E+00
DAV:   3    -0.116219758561E+03   -0.49447E-03   -0.76476E-03  4128   0.698E-01    0.189E+00
DAV:   4    -0.116219883474E+03   -0.12491E-03   -0.25359E-03  4688   0.686E-01    0.123E-01
DAV:   5    -0.116219899890E+03   -0.16417E-04   -0.18119E-04  4960   0.165E-01    0.682E-02
DAV:   6    -0.116219916540E+03   -0.16650E-04   -0.24322E-05  4240   0.472E-02    0.130E-02
DAV:   7    -0.116219913789E+03    0.27511E-05   -0.20396E-06  3280   0.176E-02    0.852E-03
DAV:   8    -0.116219913840E+03   -0.50912E-07   -0.10495E-06  3328   0.108E-02
   1 F= -.11621991E+03 E0= -.11621228E+03  d E =-.152602E-01

RbH2Au, as DFT relaxed it:
I4/mcm; a 6.324, b 6.324, c 7.445, α 90.0, β 90.0, γ 90.0
Rb 4a 0.000 0.000 0.750
H 8h 0.684 0.184 0.000
Au 4d 0.500 0.000 0.000
Rb has 8 H at 2.97 Å; Au has 2 H at 1.65 Å.

The relaxation of RbH2Au on the coarser k-mesh, printed by the script:
step   energy/eV  volume/Å³  force/(eV/Å)  pressure/GPa  cycles
   1  -146.59867    149.181        0.0182        -0.039      11
   2  -146.59584    146.216        0.0211         0.357      12
   3  -146.59871    148.867        0.0001        -0.039      13

VASP's OSZICAR for RbH2Au, on the final 5×5×5 k-mesh:
       N       E                     dE             d eps       ncg     rms          rms(c)
DAV:   1    -0.146601455324E+03   -0.14660E+03   -0.17165E+00  2624   0.188E+01    0.195E+01
DAV:   2    -0.146605050683E+03   -0.35954E-02   -0.17392E-01  2936   0.375E+00    0.161E+01
DAV:   3    -0.146621430376E+03   -0.16380E-01   -0.21865E-01  2912   0.266E+00    0.411E+01
DAV:   4    -0.146595387974E+03    0.26042E-01   -0.16490E-01  2720   0.203E+00    0.318E+00
DAV:   5    -0.146598237249E+03   -0.28493E-02   -0.23304E-02  3040   0.639E-01    0.575E-01
DAV:   6    -0.146598726270E+03   -0.48902E-03   -0.49582E-03  2816   0.288E-01    0.162E+00
DAV:   7    -0.146598746548E+03   -0.20278E-04   -0.66737E-04  2680   0.105E-01    0.140E+00
DAV:   8    -0.146598716013E+03    0.30535E-04   -0.12069E-04  2496   0.471E-02    0.581E-01
DAV:   9    -0.146598716269E+03   -0.25687E-06   -0.42659E-05  2624   0.258E-02    0.328E-02
DAV:  10    -0.146598714784E+03    0.14855E-05   -0.74593E-06  1928   0.163E-02
   1 F= -.14659871E+03 E0= -.14659871E+03  d E =-.117390E-19

KH2Au, as DFT relaxed it:
Cmcm; a 8.603, b 6.982, c 8.751, α 90.0, β 90.0, γ 90.0
K 8e 0.739 0.000 0.000
H 8f 0.500 0.732 0.939
H 8g 0.692 0.261 0.750
Au 4c 0.500 0.729 0.750
Au 4c 0.500 0.266 0.750
K has 8 H at 2.82–2.88 Å; Au has 2 H at 1.65 Å.

The relaxation of KH2Au on the coarser k-mesh, printed by the script:
step   energy/eV  volume/Å³  force/(eV/Å)  pressure/GPa  cycles
   1  -262.32031    264.118        0.1285          0.13       7
   2  -262.31723    258.868        0.1337         0.483      13
   3  -262.32753     262.82        0.0092        -0.065      13

VASP's OSZICAR for KH2Au, on the final 4×4×3 k-mesh:
       N       E                     dE             d eps       ncg     rms          rms(c)
DAV:   1    -0.262382549267E+03   -0.26238E+03   -0.22678E+00  3072   0.133E+01    0.565E+00
DAV:   2    -0.262372525328E+03    0.10024E-01   -0.14406E-01  4168   0.374E+00    0.402E+00
DAV:   3    -0.262372246321E+03    0.27901E-03   -0.34097E-02  4128   0.137E+00    0.103E+00
DAV:   4    -0.262371400017E+03    0.84630E-03   -0.49657E-03  4120   0.856E-01    0.398E-01
DAV:   5    -0.262371339868E+03    0.60150E-04   -0.61847E-04  4088   0.190E-01    0.171E-01
DAV:   6    -0.262371371909E+03   -0.32041E-04   -0.60924E-05  3176   0.685E-02    0.174E-02
DAV:   7    -0.262371365687E+03    0.62218E-05   -0.15740E-05  2288   0.540E-02    0.681E-03
DAV:   8    -0.262371367216E+03   -0.15288E-05   -0.17484E-05  2416   0.231E-02
   1 F= -.26237137E+03 E0= -.26237137E+03  d E =-.198348E-11

RbH3Au, as DFT relaxed it:
I4/mmm; a 6.013, b 6.013, c 8.609, α 90.0, β 90.0, γ 90.0
Rb 4d 0.000 0.500 0.750
H 8h 0.194 0.194 0.000
H 4e 0.500 0.500 0.808
Au 2a 0.000 0.000 0.000
Au 2b 0.500 0.500 0.000
Rb has 12 H at 3.05–3.06 Å; Au has 2 or 4 H at 1.65 Å.

The relaxation of RbH3Au on the coarser k-mesh, printed by the script:
step   energy/eV  volume/Å³  force/(eV/Å)  pressure/GPa  cycles
   1  -153.42368     154.83        0.0548        -0.097      12
   2  -153.42206    157.947         0.054        -0.486      12
   3  -153.42618    155.629        0.0063        -0.132      10

VASP's OSZICAR for RbH3Au, on the final 5×5×6 k-mesh:
       N       E                     dE             d eps       ncg     rms          rms(c)
DAV:   1    -0.153439884089E+03   -0.15344E+03   -0.18999E+00  7648   0.198E+01    0.263E+01
DAV:   2    -0.153434794054E+03    0.50900E-02   -0.21290E-01  7896   0.498E+00    0.188E+01
DAV:   3    -0.153438928883E+03   -0.41348E-02   -0.15452E-01  8080   0.272E+00    0.243E+01
DAV:   4    -0.153425763067E+03    0.13166E-01   -0.70124E-02  7664   0.168E+00    0.277E+00
DAV:   5    -0.153427563341E+03   -0.18003E-02   -0.17627E-02  8712   0.551E-01    0.733E-01
DAV:   6    -0.153427876725E+03   -0.31338E-03   -0.24788E-03  7592   0.231E-01    0.628E-01
DAV:   7    -0.153427912307E+03   -0.35582E-04   -0.36615E-04  7816   0.824E-02    0.651E-01
DAV:   8    -0.153427912312E+03   -0.49185E-08   -0.80767E-05  6272   0.403E-02    0.165E-02
DAV:   9    -0.153427912403E+03   -0.90538E-07   -0.94337E-06  4304   0.231E-02
   1 F= -.15342791E+03 E0= -.15342791E+03  d E =-.156592E-13

KH3Au, as DFT relaxed it:
I4/mmm; a 5.754, b 5.754, c 8.351, α 90.0, β 90.0, γ 90.0
K 4d 0.500 0.000 0.750
H 8h 0.796 0.204 0.000
H 4e 0.500 0.500 0.801
Au 2a 0.000 0.000 0.000
Au 2b 0.500 0.500 0.000
K has 12 H at 2.91–2.94 Å; Au has 2 or 4 H at 1.66 Å.

The relaxation of KH3Au on the coarser k-mesh, printed by the script:
step   energy/eV  volume/Å³  force/(eV/Å)  pressure/GPa  cycles
   1  -137.94367    136.872         0.154        -0.314       8
   2  -137.94475    139.627        0.1437        -0.731      13
   3   -137.9527    138.249        0.0458         0.068      10
   4  -137.95324    138.246        0.0041        -0.034       9

VASP's OSZICAR for KH3Au, on the final 5×5×6 k-mesh:
       N       E                     dE             d eps       ncg     rms          rms(c)
DAV:   1    -0.137970843368E+03   -0.13797E+03   -0.13051E+00  6340   0.126E+01    0.397E+00
DAV:   2    -0.137958713321E+03    0.12130E-01   -0.69571E-02  7948   0.402E+00    0.276E+00
DAV:   3    -0.137959729022E+03   -0.10157E-02   -0.19032E-02  7586   0.127E+00    0.702E-01
DAV:   4    -0.137959205825E+03    0.52320E-03   -0.46267E-03  7504   0.105E+00    0.109E-01
DAV:   5    -0.137959199144E+03    0.66810E-05   -0.37961E-04  7082   0.291E-01    0.331E-02
DAV:   6    -0.137959208098E+03   -0.89541E-05   -0.30221E-05  6640   0.566E-02    0.228E-02
DAV:   7    -0.137959212067E+03   -0.39697E-05   -0.45850E-06  4328   0.435E-02    0.814E-03
DAV:   8    -0.137959212021E+03    0.45937E-07   -0.18128E-06  3632   0.321E-02
   1 F= -.13795921E+03 E0= -.13795921E+03  d E =-.488321E-63

MgH2, as DFT relaxed it:
P42/mnm; a 4.466, b 4.466, c 2.989, α 90.0, β 90.0, γ 90.0
Mg 2a 0.500 0.500 0.500
H 4f 0.695 0.695 0.000
Mg has 6 H at 1.92–1.94 Å.

The relaxation of MgH2 on the coarser k-mesh, printed by the script:
step  energy/eV  volume/Å³  force/(eV/Å)  pressure/GPa  cycles
   1  -23.37208     59.973        0.0107        -0.448       7
   2  -23.37034     58.781        0.0108         0.624       7
   3  -23.37262     59.628        0.0008        -0.112       9

VASP's OSZICAR for MgH2, on the final 8×5×5 k-mesh:
       N       E                     dE             d eps       ncg     rms          rms(c)
DAV:   1    -0.233741164002E+02   -0.23374E+02   -0.54738E-01  2320   0.167E+00    0.322E-01
DAV:   2    -0.233742523141E+02   -0.13591E-03   -0.73587E-03  2656   0.276E-01    0.192E-01
DAV:   3    -0.233731266667E+02    0.11256E-02   -0.29807E-03  2336   0.126E-01    0.459E-02
DAV:   4    -0.233731312136E+02   -0.45469E-05   -0.93484E-05  2688   0.277E-02    0.314E-02
DAV:   5    -0.233731308373E+02    0.37635E-06   -0.17824E-05  2416   0.110E-02
   1 F= -.23373131E+02 E0= -.23373131E+02  d E =-.158172E-28

K4Mg3H10, as DFT relaxed it:
I4/mmm; a 3.977, b 3.977, c 29.289, α 90.0, β 90.0, γ 90.0
K 4e 0.000 0.000 0.568
K 4e 0.500 0.500 0.798
Mg 4e 0.500 0.500 0.636
Mg 2a 0.000 0.000 0.000
H 8g 0.500 0.000 0.635
H 4e 0.500 0.500 0.568
H 4e 0.500 0.500 0.704
H 4c 0.000 0.500 0.000
K has 9 or 12 H at 2.77–2.81 Å; Mg has 6 H at 1.99 Å.

The relaxation of K4Mg3H10 on the coarser k-mesh, printed by the script:
step  energy/eV  volume/Å³  force/(eV/Å)  pressure/GPa  cycles
   1  -85.24577    235.823        0.1016        -0.505       7
   2  -85.25177    231.138        0.1033         0.091      12
   3  -85.25484    231.609        0.0052         -0.04       9

VASP's OSZICAR for K4Mg3H10, on the final 6×6×2 k-mesh:
       N       E                     dE             d eps       ncg     rms          rms(c)
DAV:   1    -0.852556862683E+02   -0.85256E+02   -0.16466E+00  2384   0.727E+00    0.150E+00
DAV:   2    -0.852593963835E+02   -0.37101E-02   -0.13531E-01  3520   0.231E+00    0.683E-01
DAV:   3    -0.852562653462E+02    0.31310E-02   -0.65601E-03  3408   0.498E-01    0.402E-01
DAV:   4    -0.852550391490E+02    0.12262E-02   -0.43808E-03  3264   0.396E-01    0.194E-01
DAV:   5    -0.852552090083E+02   -0.16986E-03   -0.25730E-03  3144   0.233E-01    0.114E-01
DAV:   6    -0.852552131802E+02   -0.41719E-05   -0.21271E-04  3176   0.613E-02    0.970E-02
DAV:   7    -0.852552113270E+02    0.18531E-05   -0.21626E-05  2528   0.214E-02
   1 F= -.85255211E+02 E0= -.85255211E+02  d E =-.428060E-29

Further known sources of error: the mesh of k-points or wave vectors.
